# A molecule's splitting by DFT for F1-1: CoRe6Au

Its self-consistent runs, the preliminary ones and those for corrections included. Energies and band edges depend on the cutoff and k-points, and different programs and functionals share no zero. A gap that is reported also takes in k-points off these meshes
| Program | Functional | Cutoff (eV) | Cell | Å³/atom | k-points | Energy (eV) | Band edges on its mesh (eV) | Pressure (GPa) | Largest force (eV/Å) |
| --- | --- | --- | --- | --- | --- | --- | --- | --- | --- |
| Our DFT code | r2scan | 500 | Re12Co2Au2 | 14.180 | 16 | −167158.72642 |  | 2.413 | 0.0565 |
| Our DFT code | r2scan | 500 | Re12Co2Au2 | 14.286 | 42 | −167158.78756 |  | 0.018 | 0.0060 |
| Our DFT code | r2scan | 500 | Re12Co2Au2 | 14.286 | 80 | −167158.78205 |  | 0.053 | 0.0338 |
| Our DFT code | r2scan | 500 | Au2Re12Co2 | 33.729 | 20 | −167151.96943 |  | −1.978 | 0.0169 |
| Our DFT code | r2scan | 500 | H2 | 975.000 | 1 | −31.89133 | −10.8017 0.0955 | 0.000 | 0.0074 |
| Our DFT code | r2scan | 500 | Au4Re24Co4H2 | 31.745 | 10 | −334336.04824 |  | −1.855 | 0.4941 |
| Our DFT code | r2scan | 500 | Au4Re24Co4 | 33.729 | 7 | −334303.96517 |  | −1.988 | 0.0489 |
| Our DFT code | r2scan | 500 | Au4Re24Co4H2 | 31.745 | 10 | −334335.95452 |  | −1.823 | 0.6797 |
| Our DFT code | r2scan | 500 | Au4Re24Co4H2 | 31.745 | 10 | −334335.75470 |  | −1.703 | 0.9963 |
| Our DFT code | r2scan | 500 | Au4Re24Co4H2 | 31.745 | 10 | −334336.10229 |  | −2.205 | 0.1644 |
| Our DFT code | r2scan | 500 | Au4Re24Co4H2 | 31.745 | 10 | −334336.10235 |  | −2.057 | 0.3539 |
| Our DFT code | r2scan | 500 | Au4Re24Co4H2 | 31.745 | 10 | −334336.12017 |  | −2.092 | 0.1840 |
| Our DFT code | r2scan | 500 | Au4Re24Co4H2 | 31.745 | 10 | −334336.12295 |  | −2.118 | 0.1375 |
| Our DFT code | r2scan | 500 | Au4Re24Co4H2 | 31.745 | 10 | −334336.14125 |  | −2.147 | 0.2389 |
| Our DFT code | r2scan | 500 | Au4Re24Co4H2 | 31.745 | 10 | −334335.87646 |  | −1.993 | 0.0832 |
| Our DFT code | r2scan | 500 | Au4Re24Co4H2 | 31.745 | 10 | −334335.87915 |  | −1.995 | 0.1611 |
| Our DFT code | r2scan | 500 | Au4Re24Co4H2 | 31.745 | 10 | −334335.89337 |  | −2.006 | 0.1598 |
| Our DFT code | r2scan | 500 | Au4Re24Co4H2 | 31.745 | 10 | −334335.91545 |  | −1.995 | 0.1881 |
| Our DFT code | r2scan | 500 | Au4Re24Co4H2 | 31.745 | 10 | −334335.95483 |  | −2.031 | 0.2294 |
| Our DFT code | r2scan | 500 | Au4Re24Co4H2 | 31.745 | 10 | −334336.06611 |  | −2.223 | 0.3738 |
| Our DFT code | r2scan | 500 | Au4Re24Co4H2 | 31.745 | 10 | −334336.18335 |  | −2.307 | 0.2720 |
| Our DFT code | r2scan | 500 | Au4Re24Co4H2 | 31.745 | 10 | −334336.20533 |  | −1.972 | 0.3716 |
| Our DFT code | r2scan | 500 | Au4Re24Co4H2 | 31.745 | 10 | −334336.21454 |  | −1.998 | 0.3624 |
| Our DFT code | r2scan | 500 | Au4Re24Co4H2 | 31.745 | 10 | −334336.18634 |  | −1.974 | 0.3765 |
| Our DFT code | r2scan | 500 | Au4Re24Co4H2 | 31.745 | 10 | −334336.13516 |  | −1.924 | 0.3755 |
| Our DFT code | r2scan | 500 | Au4Re24Co4H2 | 31.745 | 10 | −334336.05865 |  | −1.847 | 0.8642 |
| Our DFT code | r2scan | 500 | Au4Re24Co4H2 | 31.745 | 10 | −334336.18546 |  | −1.951 | 0.3631 |
| Our DFT code | r2scan | 500 | Au4Re24Co4H2 | 31.745 | 10 | −334335.84909 |  | −1.985 | 0.3466 |
| Our DFT code | r2scan | 500 | Au4Re24Co4H2 | 31.745 | 10 | −334335.84966 |  | −1.981 | 0.3727 |
| Our DFT code | r2scan | 500 | Au4Re24Co4H2 | 31.745 | 10 | −334336.25093 |  | −2.025 | 0.0642 |
| Our DFT code | r2scan | 500 | Au4Re24Co4H2 | 31.745 | 10 | −334336.25125 |  | −2.013 | 0.0679 |
| Our DFT code | r2scan | 500 | Au4Re24Co4H2 | 31.745 | 10 | −334336.39010 |  | −2.169 | 0.1101 |
| Our DFT code | r2scan | 500 | Au4Re24Co4H2 | 31.745 | 20 | −334336.09406 |  | −2.106 | 0.1248 |
| Our DFT code | r2scan | 500 | Au4Re24Co4 | 33.729 | 13 | −334303.90399 |  | −1.963 | 0.0158 |
| Our DFT code | r2scan | 500 | Au4Re24Co4H2 | 31.745 | 20 | −334336.20825 |  | −1.995 | 0.0763 |
| Our DFT code | r2scan | 500 | Au4Re24Co4H2 | 31.745 | 20 | −334336.35203 |  | −2.150 | 0.1004 |
